# Phonons of RbMgBr3 in DFT: RbMgAuBr4

Calculated with VASP (r²SCAN+rVV10) and phonopy.

## The displacements

| Run | Atom | Displacement (Å) | Energy above the undisplaced cell (meV) | Restoring force over displacement (eV/Å²) | Electronic steps |
| --- | --- | --- | --- | --- | --- |
| 1 | Mg 1 | −0.0141 −0.0142 0.0000 | 1.11 | 5.567 | 11 |
| 2 | Mg 1 | 0.0012 −0.0002 0.0200 | 0.90 | 4.480 | 11 |
| 3 | Mg 1 | −0.0072 0.0161 0.0094 | 0.89 | 4.462 | 11 |
| 4 | Mg 6 | −0.0141 −0.0142 0.0000 | 1.17 | 5.849 | 11 |
| 5 | Mg 6 | 0.0012 −0.0002 0.0200 | 0.84 | 4.190 | 11 |
| 6 | Mg 6 | −0.0072 0.0161 0.0094 | 0.94 | 4.687 | 9 |
| 7 | Br 11 | −0.0141 −0.0142 0.0000 | 0.49 | 2.504 | 11 |
| 8 | Br 11 | 0.0012 −0.0002 0.0200 | 1.05 | 5.116 | 11 |
| 9 | Br 11 | −0.0072 0.0161 0.0094 | 0.57 | 2.566 | 9 |
| 10 | Br 16 | −0.0141 −0.0142 0.0000 | 0.74 | 3.672 | 11 |
| 11 | Br 16 | 0.0012 −0.0002 0.0200 | 0.65 | 2.662 | 11 |
| 12 | Br 16 | −0.0072 0.0161 0.0094 | 0.17 | 2.636 | 11 |
| 13 | Br 31 | −0.0141 −0.0142 0.0000 | 0.73 | 3.986 | 10 |
| 14 | Br 31 | 0.0012 −0.0002 0.0200 | 0.61 | 2.602 | 11 |
| 15 | Br 31 | −0.0072 0.0161 0.0094 | 1.44 | 5.039 | 11 |
| 16 | Rb 41 | −0.0141 −0.0142 0.0000 | 0.12 | 0.585 | 10 |
| 17 | Rb 41 | 0.0012 −0.0002 0.0200 | 0.21 | 0.989 | 11 |
| 18 | Rb 41 | −0.0072 0.0161 0.0094 | 0.24 | 1.337 | 11 |
| 19 | Br 11 | 0.0141 0.0142 −0.0000 | 0.51 | 2.499 | 9 |
| 20 | Br 11 | −0.0012 0.0002 −0.0200 | 1.04 | 5.333 | 11 |
| 21 | Br 11 | 0.0072 −0.0161 −0.0094 | 0.47 | 2.618 | 9 |
| 22 | Br 16 | 0.0141 0.0142 −0.0000 | 0.77 | 3.855 | 11 |
| 23 | Br 16 | −0.0012 0.0002 −0.0200 | 0.42 | 2.691 | 11 |
| 24 | Br 16 | 0.0072 −0.0161 −0.0094 | 0.88 | 2.586 | 11 |
| 25 | Br 31 | 0.0141 0.0142 −0.0000 | 0.83 | 3.785 | 10 |
| 26 | Br 31 | −0.0012 0.0002 −0.0200 | 0.43 | 2.613 | 11 |
| 27 | Br 31 | 0.0072 −0.0161 −0.0094 | 0.61 | 5.250 | 11 |
| 28 | Rb 41 | 0.0141 0.0142 −0.0000 | 0.12 | 0.589 | 11 |
| 29 | Rb 41 | −0.0012 0.0002 −0.0200 | 0.19 | 0.979 | 9 |
| 30 | Rb 41 | 0.0072 −0.0161 −0.0094 | 0.31 | 1.350 | 9 |
| 31 | Mg 1 | 0.0141 0.0142 −0.0000 | 1.12 | 5.568 | 9 |
| 32 | Mg 1 | −0.0012 0.0002 −0.0200 | 0.90 | 4.480 | 9 |
| 33 | Mg 1 | 0.0072 −0.0161 −0.0094 | 0.90 | 4.463 | 9 |
| 34 | Mg 6 | 0.0141 0.0142 −0.0000 | 1.17 | 5.850 | 11 |
| 35 | Mg 6 | −0.0012 0.0002 −0.0200 | 0.84 | 4.191 | 11 |
| 36 | Mg 6 | 0.0072 −0.0161 −0.0094 | 0.94 | 4.687 | 9 |

## The run that the report quotes

```
DAV:   5    -0.683433448694E+03    0.24575E-02   -0.95734E-03   488   0.174E-01    0.663E-01
DAV:   6    -0.683433448721E+03   -0.26437E-07   -0.87688E-04   512   0.519E-02    0.235E-01
DAV:   7    -0.683433457528E+03   -0.88072E-05   -0.10750E-04   616   0.188E-02    0.240E-01
DAV:   8    -0.683433465624E+03   -0.80964E-05   -0.10825E-05   504   0.586E-03    0.891E-02
DAV:   9    -0.683433469204E+03   -0.35801E-05   -0.33002E-06   360   0.435E-03    0.411E-02
DAV:  10    -0.683433471370E+03   -0.21654E-05   -0.37677E-07   256   0.148E-03    0.165E-02
DAV:  11    -0.683433471979E+03   -0.60864E-06   -0.18288E-07   256   0.946E-04
   1 F= -.68343347E+03 E0= -.68343347E+03  d E =-.603016E-20
```

```
  FREE ENERGIE OF THE ION-ELECTRON SYSTEM (eV)
  ---------------------------------------------------
  free  energy   TOTEN  =      -683.43347198 eV

  energy  without entropy=     -683.43347198  energy(sigma->0) =     -683.43347198
 POSITION                                       TOTAL-FORCE (eV/Angst)
 -----------------------------------------------------------------------------------
     -8.54890      5.47599      9.62543        -0.000699      0.000503     -0.000530
     -2.07081      5.44602      9.61192        -0.000993      0.001403      0.001383
     -2.84963      1.82533      3.20848        -0.016391      0.000024     -0.032522
     -8.56142      1.74247     16.02455         0.000585     -0.000394      0.000025
     -2.86216     -1.90819      9.60759        -0.000881     -0.001563      0.001363
     -6.88002     -5.51390      3.21091         0.012629     -0.000081     -0.028157
     -5.30986      5.46100      9.61867        -0.000708      0.000511      0.000137
     -6.08868      1.84031      3.21523         0.000754     -0.000365     -0.000434
     -4.53104      9.08170     16.02211         0.001439     -0.001587      0.001258
     -6.10120     -1.89321      9.61435         0.000887      0.001361      0.001417
     -1.23918      1.81975      5.29461         0.005774     -0.002821      0.105893
     -6.93725      5.47024     11.73152         0.001691     -0.001879     -0.000454
     -7.71607      1.84955      5.32808         0.001413     -0.002067     -0.000484
     -1.25050     -1.91395     11.71369         0.001316     -0.001558     -0.002994
     -7.72859     -1.88398     11.72720         0.001674     -0.002351     -0.002988
     -4.46322     -0.00459      4.24725        -0.021254      0.015354     -0.003426
    -10.16248      3.64607     10.66420        -0.015638      0.015706     -0.003324
     -2.90558      7.23679     17.05413        -0.017708      0.017060     -0.004702
     -4.47574     -3.73811     10.64636        -0.018098      0.016995     -0.005302
     -3.68440      3.61610     10.65069        -0.017234      0.016749     -0.005256
     -6.93532      7.30591      8.58666         0.017929     -0.017483      0.004904
     -7.72666     -0.04831      8.58234         0.017730     -0.017442      0.004411
     -8.50548     -3.66900      2.17890         0.017437     -0.004991     -0.012526
     -6.94784      3.57238     14.98578         0.017198     -0.016501      0.004618
     -1.24857     -0.07828      8.56883         0.017447     -0.011010     -0.002929
    -10.16055      5.48174      7.51934        -0.000195      0.001919      0.000477
     -3.68247      5.45177      7.50582        -0.000874      0.001583      0.000361
     -3.69499      1.71825     13.90494        -0.002928      0.002073      0.000404
    -10.17307      1.74822     13.91845        -0.002029      0.002330      0.000650
     -4.47381     -1.90244      7.50150        -0.001508      0.002003      0.000692
     -5.27033     -3.70981      4.26470         0.015949     -0.016120     -0.003737
     -3.70017      7.26510     10.67246         0.013496     -0.017181     -0.005438
     -4.47899      3.64440      4.26902         0.010164     -0.015161     -0.004190
    -10.19078      3.56154     17.08509         0.012932     -0.016955     -0.005849
     -4.49151     -0.08912     10.66814         0.013727     -0.017072     -0.005993
     -1.22028      0.00625      2.14793        -0.012226      0.005389     -0.011662
     -6.91954      3.65691      8.56488        -0.012831      0.016455      0.005255
     -6.93207     -0.07661     14.96400        -0.013640      0.017512      0.005457
     -6.14072      7.27760     14.96832        -0.013442      0.017736      0.005052
     -7.71088     -3.69730      8.56056        -0.015095      0.011930     -0.001519
     -1.53136     -1.84431      5.35750        -0.001654     -0.000061     -0.002129
     -7.23063      1.80635     11.77445        -0.001551      0.001720      0.000031
     -8.00945     -1.81434      5.37101        -0.001249      0.003150     -0.002107
     -7.21811      5.53988      5.37533        -0.001471      0.001675     -0.000144
     -0.75254      1.77638     11.76094        -0.001261      0.001540      0.002235
     -4.19295     -1.97208     13.85769         0.001290     -0.001784      0.000889
    -10.65851      1.79141      7.47209         0.000412     -0.000632      0.000603
     -3.40161      5.38213     13.86202         0.002390     -0.002313      0.000740
     -9.87969      5.41210     13.87553         0.003795     -0.001924      0.000939
     -4.18043      1.76144      7.45858         0.001500     -0.001385     -0.000400
 -----------------------------------------------------------------------------------
    total drift:                               -0.000085     -0.000043      0.000051
```

## Frequencies at the wave vectors that the supercell holds, in THz

(−0.400, 0.400, 0.200): 0.82 1.07 1.18 1.40 1.42 1.57 1.67 1.70 1.73 1.90 1.96 2.05 2.39 2.74 2.97 3.09 3.16 3.22 3.26 3.35 3.38 3.42 4.58 4.73 6.39 6.64 7.26 7.65 8.12 9.11

(−0.200, 0.200, −0.400): 0.98 1.05 1.21 1.26 1.35 1.52 1.63 1.73 1.89 2.01 2.10 2.26 2.31 2.59 2.65 3.06 3.11 3.18 3.30 3.53 3.71 3.77 4.38 4.74 5.87 6.00 6.92 8.04 8.35 9.50
